# Phonons of F1-2 in DFT: Sr3Sn2Mo7O28

Calculated with VASP (r²SCAN+rVV10) and phonopy.

## The displacements

| Run | Atom | Displacement (Å) | Energy above the undisplaced cell (meV) | Restoring force over displacement (eV/Å²) | Electronic steps |
| --- | --- | --- | --- | --- | --- |
| 1 | O 1 | −0.0130 0.0152 0.0001 | 2.21 | 9.643 | 11 |
| 2 | O 1 | −0.0025 −0.0060 −0.0189 | 1.98 | 9.150 | 11 |
| 3 | O 1 | −0.0151 −0.0132 −0.0000 | 7.38 | 36.869 | 11 |
| 4 | O 3 | −0.0130 0.0152 0.0001 | 1.93 | 10.133 | 11 |
| 5 | O 3 | −0.0025 −0.0060 −0.0189 | 4.00 | 21.063 | 11 |
| 6 | O 3 | −0.0151 −0.0132 −0.0000 | 2.23 | 11.946 | 11 |
| 7 | O 5 | −0.0130 0.0152 0.0001 | 3.12 | 12.743 | 11 |
| 8 | O 5 | −0.0025 −0.0060 −0.0189 | 1.94 | 11.040 | 11 |
| 9 | O 5 | −0.0151 −0.0132 −0.0000 | 5.40 | 27.909 | 11 |
| 10 | O 7 | −0.0130 0.0152 0.0001 | 7.41 | 39.931 | 11 |
| 11 | O 7 | −0.0025 −0.0060 −0.0189 | 0.81 | 4.454 | 11 |
| 12 | O 7 | −0.0151 −0.0132 −0.0000 | 3.36 | 16.378 | 11 |
| 13 | O 9 | −0.0130 0.0152 0.0001 | 3.80 | 17.539 | 11 |
| 14 | O 9 | −0.0025 −0.0060 −0.0189 | 2.34 | 12.261 | 11 |
| 15 | O 9 | −0.0151 −0.0132 −0.0000 | 2.80 | 14.151 | 11 |
| 16 | O 11 | −0.0130 0.0152 0.0001 | 3.70 | 21.213 | 11 |
| 17 | O 11 | −0.0025 −0.0060 −0.0189 | 4.69 | 22.034 | 11 |
| 18 | O 11 | −0.0151 −0.0132 −0.0000 | 1.73 | 8.631 | 11 |
| 19 | O 13 | −0.0130 0.0152 0.0001 | 4.24 | 19.557 | 11 |
| 20 | O 13 | −0.0025 −0.0060 −0.0189 | 3.15 | 16.164 | 11 |
| 21 | O 13 | −0.0151 −0.0132 −0.0000 | 1.49 | 7.622 | 11 |
| 22 | O 15 | −0.0130 0.0152 0.0001 | 4.11 | 18.621 | 11 |
| 23 | O 15 | −0.0025 −0.0060 −0.0189 | 1.36 | 7.781 | 11 |
| 24 | O 15 | −0.0151 −0.0132 −0.0000 | 3.09 | 16.846 | 11 |
| 25 | O 17 | −0.0130 0.0152 0.0001 | 5.28 | 25.538 | 11 |
| 26 | O 17 | −0.0025 −0.0060 −0.0189 | 3.14 | 15.396 | 11 |
| 27 | O 17 | −0.0151 −0.0132 −0.0000 | 0.69 | 4.839 | 12 |
| 28 | O 19 | −0.0130 0.0152 0.0001 | 1.76 | 11.397 | 11 |
| 29 | O 19 | −0.0025 −0.0060 −0.0189 | 4.75 | 23.295 | 11 |
| 30 | O 19 | −0.0151 −0.0132 −0.0000 | 0.50 | 4.288 | 11 |
| 31 | O 21 | −0.0130 0.0152 0.0001 | 2.92 | 11.436 | 11 |
| 32 | O 21 | −0.0025 −0.0060 −0.0189 | 2.72 | 15.341 | 11 |
| 33 | O 21 | −0.0151 −0.0132 −0.0000 | 2.67 | 11.922 | 11 |
| 34 | O 23 | −0.0130 0.0152 0.0001 | 3.90 | 19.929 | 11 |
| 35 | O 23 | −0.0025 −0.0060 −0.0189 | 2.90 | 15.018 | 11 |
| 36 | O 23 | −0.0151 −0.0132 −0.0000 | 1.69 | 8.307 | 11 |
| 37 | O 25 | −0.0130 0.0152 0.0001 | 2.16 | 11.769 | 11 |
| 38 | O 25 | −0.0025 −0.0060 −0.0189 | 3.34 | 13.623 | 11 |
| 39 | O 25 | −0.0151 −0.0132 −0.0000 | 2.74 | 12.092 | 11 |
| 40 | O 27 | −0.0130 0.0152 0.0001 | 2.38 | 12.889 | 11 |
| 41 | O 27 | −0.0025 −0.0060 −0.0189 | 2.03 | 8.993 | 20 |
| 42 | O 27 | −0.0151 −0.0132 −0.0000 | 4.63 | 23.792 | 11 |
| 43 | O 29 | −0.0130 0.0152 0.0001 | 5.48 | 26.679 | 11 |
| 44 | O 29 | −0.0025 −0.0060 −0.0189 | 0.55 | 4.005 | 11 |
| 45 | O 29 | −0.0151 −0.0132 −0.0000 | 4.08 | 19.476 | 11 |
| 46 | O 31 | −0.0130 0.0152 0.0001 | 1.79 | 8.632 | 11 |
| 47 | O 31 | −0.0025 −0.0060 −0.0189 | 6.08 | 31.285 | 11 |
| 48 | O 31 | −0.0151 −0.0132 −0.0000 | 2.19 | 8.904 | 11 |
| 49 | O 33 | −0.0130 0.0152 0.0001 | 3.06 | 13.462 | 11 |
| 50 | O 33 | −0.0025 −0.0060 −0.0189 | 3.33 | 17.884 | 11 |
| 51 | O 33 | −0.0151 −0.0132 −0.0000 | 5.81 | 30.935 | 11 |
| 52 | O 35 | −0.0130 0.0152 0.0001 | 1.88 | 8.670 | 11 |
| 53 | O 35 | −0.0025 −0.0060 −0.0189 | 1.18 | 7.179 | 11 |
| 54 | O 35 | −0.0151 −0.0132 −0.0000 | 7.36 | 36.464 | 11 |
| 55 | O 37 | −0.0130 0.0152 0.0001 | 2.80 | 13.926 | 11 |
| 56 | O 37 | −0.0025 −0.0060 −0.0189 | 2.13 | 9.491 | 11 |
| 57 | O 37 | −0.0151 −0.0132 −0.0000 | 3.29 | 17.295 | 11 |
| 58 | O 39 | −0.0130 0.0152 0.0001 | 1.72 | 11.889 | 11 |
| 59 | O 39 | −0.0025 −0.0060 −0.0189 | 3.26 | 14.956 | 11 |
| 60 | O 39 | −0.0151 −0.0132 −0.0000 | 2.17 | 12.888 | 11 |
| 61 | O 41 | −0.0130 0.0152 0.0001 | 4.05 | 21.154 | 11 |
| 62 | O 41 | −0.0025 −0.0060 −0.0189 | 1.96 | 10.298 | 11 |
| 63 | O 41 | −0.0151 −0.0132 −0.0000 | 3.91 | 19.100 | 11 |
| 64 | O 43 | −0.0130 0.0152 0.0001 | 2.27 | 12.053 | 11 |
| 65 | O 43 | −0.0025 −0.0060 −0.0189 | 3.18 | 14.526 | 11 |
| 66 | O 43 | −0.0151 −0.0132 −0.0000 | 2.57 | 12.209 | 11 |
| 67 | O 45 | −0.0130 0.0152 0.0001 | 2.45 | 12.321 | 11 |
| 68 | O 45 | −0.0025 −0.0060 −0.0189 | 3.35 | 16.417 | 11 |
| 69 | O 45 | −0.0151 −0.0132 −0.0000 | 6.13 | 28.912 | 11 |
| 70 | O 47 | −0.0130 0.0152 0.0001 | 4.54 | 22.303 | 11 |
| 71 | O 47 | −0.0025 −0.0060 −0.0189 | 5.03 | 25.135 | 11 |
| 72 | O 47 | −0.0151 −0.0132 −0.0000 | 0.98 | 4.680 | 11 |
| 73 | O 49 | −0.0130 0.0152 0.0001 | 2.93 | 11.810 | 11 |
| 74 | O 49 | −0.0025 −0.0060 −0.0189 | 2.48 | 12.405 | 11 |
| 75 | O 49 | −0.0151 −0.0132 −0.0000 | 5.72 | 26.948 | 11 |
| 76 | O 51 | −0.0130 0.0152 0.0001 | 2.73 | 16.221 | 11 |
| 77 | O 51 | −0.0025 −0.0060 −0.0189 | 4.21 | 19.466 | 11 |
| 78 | O 51 | −0.0151 −0.0132 −0.0000 | 1.52 | 7.376 | 11 |
| 79 | O 53 | −0.0130 0.0152 0.0001 | 2.65 | 10.090 | 11 |
| 80 | O 53 | −0.0025 −0.0060 −0.0189 | 4.91 | 24.759 | 11 |
| 81 | O 53 | −0.0151 −0.0132 −0.0000 | 1.89 | 10.959 | 11 |
| 82 | O 55 | −0.0130 0.0152 0.0001 | 4.28 | 20.411 | 12 |
| 83 | O 55 | −0.0025 −0.0060 −0.0189 | 1.54 | 8.397 | 11 |
| 84 | O 55 | −0.0151 −0.0132 −0.0000 | 4.37 | 20.576 | 11 |
| 85 | Sr 57 | −0.0130 0.0152 0.0001 | 1.18 | 6.452 | 11 |
| 86 | Sr 57 | −0.0025 −0.0060 −0.0189 | 2.49 | 11.697 | 11 |
| 87 | Sr 57 | −0.0151 −0.0132 −0.0000 | 1.99 | 8.752 | 11 |
| 88 | Sr 59 | −0.0130 0.0152 0.0001 | 1.08 | 5.451 | 11 |
| 89 | Sr 59 | −0.0025 −0.0060 −0.0189 | 1.00 | 5.418 | 11 |
| 90 | Sr 59 | −0.0151 −0.0132 −0.0000 | 1.10 | 5.617 | 11 |
| 91 | Sr 61 | −0.0130 0.0152 0.0001 | 1.34 | 7.948 | 11 |
| 92 | Sr 61 | −0.0025 −0.0060 −0.0189 | 1.64 | 7.990 | 11 |
| 93 | Sr 61 | −0.0151 −0.0132 −0.0000 | 1.56 | 7.222 | 11 |
| 94 | Mo 63 | −0.0130 0.0152 0.0001 | 6.82 | 39.897 | 11 |
| 95 | Mo 63 | −0.0025 −0.0060 −0.0189 | 10.53 | 51.066 | 11 |
| 96 | Mo 63 | −0.0151 −0.0132 −0.0000 | 8.73 | 44.926 | 11 |
| 97 | Mo 65 | −0.0130 0.0152 0.0001 | 9.13 | 44.839 | 11 |
| 98 | Mo 65 | −0.0025 −0.0060 −0.0189 | 11.26 | 57.965 | 11 |
| 99 | Mo 65 | −0.0151 −0.0132 −0.0000 | 9.26 | 45.709 | 11 |
| 100 | Mo 67 | −0.0130 0.0152 0.0001 | 11.10 | 53.078 | 11 |
| 101 | Mo 67 | −0.0025 −0.0060 −0.0189 | 7.61 | 40.640 | 11 |
| 102 | Mo 67 | −0.0151 −0.0132 −0.0000 | 9.49 | 43.587 | 11 |
| 103 | Mo 69 | −0.0130 0.0152 0.0001 | 11.39 | 54.880 | 11 |
| 104 | Mo 69 | −0.0025 −0.0060 −0.0189 | 8.73 | 39.566 | 11 |
| 105 | Mo 69 | −0.0151 −0.0132 −0.0000 | 11.81 | 59.605 | 11 |
| 106 | Mo 71 | −0.0130 0.0152 0.0001 | 10.25 | 54.433 | 11 |
| 107 | Mo 71 | −0.0025 −0.0060 −0.0189 | 9.11 | 43.398 | 11 |
| 108 | Mo 71 | −0.0151 −0.0132 −0.0000 | 10.50 | 56.538 | 11 |
| 109 | Mo 73 | −0.0130 0.0152 0.0001 | 7.04 | 37.978 | 11 |
| 110 | Mo 73 | −0.0025 −0.0060 −0.0189 | 7.49 | 41.492 | 11 |
| 111 | Mo 73 | −0.0151 −0.0132 −0.0000 | 8.08 | 42.658 | 11 |
| 112 | Mo 75 | −0.0130 0.0152 0.0001 | 8.50 | 43.372 | 11 |
| 113 | Mo 75 | −0.0025 −0.0060 −0.0189 | 9.62 | 47.139 | 11 |
| 114 | Mo 75 | −0.0151 −0.0132 −0.0000 | 10.16 | 50.163 | 11 |
| 115 | Sn 77 | −0.0130 0.0152 0.0001 | 4.05 | 19.348 | 11 |
| 116 | Sn 77 | −0.0025 −0.0060 −0.0189 | 4.33 | 20.483 | 11 |
| 117 | Sn 77 | −0.0151 −0.0132 −0.0000 | 4.78 | 24.135 | 11 |
| 118 | Sn 79 | −0.0130 0.0152 0.0001 | 3.79 | 16.673 | 11 |
| 119 | Sn 79 | −0.0025 −0.0060 −0.0189 | 5.42 | 29.318 | 11 |
| 120 | Sn 79 | −0.0151 −0.0132 −0.0000 | 4.61 | 21.663 | 11 |
| 121 | O 1 | 0.0130 −0.0152 −0.0001 | 1.71 | 9.932 | 11 |
| 122 | O 1 | 0.0025 0.0060 0.0189 | 1.69 | 9.228 | 11 |
| 123 | O 1 | 0.0151 0.0132 0.0000 | 6.73 | 33.755 | 11 |
| 124 | O 3 | 0.0130 −0.0152 −0.0001 | 2.13 | 10.140 | 11 |
| 125 | O 3 | 0.0025 0.0060 0.0189 | 4.30 | 20.462 | 11 |
| 126 | O 3 | 0.0151 0.0132 0.0000 | 2.62 | 12.321 | 11 |
| 127 | O 5 | 0.0130 −0.0152 −0.0001 | 1.93 | 12.463 | 11 |
| 128 | O 5 | 0.0025 0.0060 0.0189 | 2.45 | 10.863 | 11 |
| 129 | O 5 | 0.0151 0.0132 0.0000 | 5.36 | 25.879 | 11 |
| 130 | O 7 | 0.0130 −0.0152 −0.0001 | 8.03 | 37.344 | 11 |
| 131 | O 7 | 0.0025 0.0060 0.0189 | 0.96 | 4.416 | 11 |
| 132 | O 7 | 0.0151 0.0132 0.0000 | 3.20 | 16.391 | 11 |
| 133 | O 9 | 0.0130 −0.0152 −0.0001 | 3.33 | 18.177 | 11 |
| 134 | O 9 | 0.0025 0.0060 0.0189 | 2.67 | 12.787 | 11 |
| 135 | O 9 | 0.0151 0.0132 0.0000 | 2.89 | 14.305 | 12 |
| 136 | O 11 | 0.0130 −0.0152 −0.0001 | 4.60 | 20.318 | 11 |
| 137 | O 11 | 0.0025 0.0060 0.0189 | 4.29 | 22.873 | 11 |
| 138 | O 11 | 0.0151 0.0132 0.0000 | 1.73 | 8.720 | 11 |
| 139 | O 13 | 0.0130 −0.0152 −0.0001 | 3.66 | 19.936 | 11 |
| 140 | O 13 | 0.0025 0.0060 0.0189 | 3.33 | 16.273 | 11 |
| 141 | O 13 | 0.0151 0.0132 0.0000 | 1.62 | 7.905 | 11 |
| 142 | O 15 | 0.0130 −0.0152 −0.0001 | 3.52 | 19.464 | 11 |
| 143 | O 15 | 0.0025 0.0060 0.0189 | 1.74 | 7.716 | 11 |
| 144 | O 15 | 0.0151 0.0132 0.0000 | 3.58 | 16.478 | 11 |
| 145 | O 17 | 0.0130 −0.0152 −0.0001 | 5.22 | 26.969 | 11 |
| 146 | O 17 | 0.0025 0.0060 0.0189 | 3.04 | 15.530 | 11 |
| 147 | O 17 | 0.0151 0.0132 0.0000 | 1.22 | 4.759 | 11 |
| 148 | O 19 | 0.0130 −0.0152 −0.0001 | 2.83 | 11.540 | 11 |
| 149 | O 19 | 0.0025 0.0060 0.0189 | 4.39 | 22.408 | 11 |
| 150 | O 19 | 0.0151 0.0132 0.0000 | 1.20 | 4.205 | 11 |
| 151 | O 21 | 0.0130 −0.0152 −0.0001 | 1.65 | 11.401 | 11 |
| 152 | O 21 | 0.0025 0.0060 0.0189 | 3.29 | 14.683 | 11 |
| 153 | O 21 | 0.0151 0.0132 0.0000 | 2.23 | 12.586 | 11 |
| 154 | O 23 | 0.0130 −0.0152 −0.0001 | 3.98 | 19.477 | 11 |
| 155 | O 23 | 0.0025 0.0060 0.0189 | 3.06 | 14.817 | 11 |
| 156 | O 23 | 0.0151 0.0132 0.0000 | 1.58 | 8.077 | 11 |
| 157 | O 25 | 0.0130 −0.0152 −0.0001 | 2.48 | 11.407 | 11 |
| 158 | O 25 | 0.0025 0.0060 0.0189 | 2.13 | 13.750 | 11 |
| 159 | O 25 | 0.0151 0.0132 0.0000 | 2.07 | 11.916 | 11 |
| 160 | O 27 | 0.0130 −0.0152 −0.0001 | 2.85 | 13.268 | 11 |
| 161 | O 27 | 0.0025 0.0060 0.0189 | 1.58 | 9.110 | 11 |
| 162 | O 27 | 0.0151 0.0132 0.0000 | 5.21 | 25.408 | 11 |
| 163 | O 29 | 0.0130 −0.0152 −0.0001 | 4.93 | 25.377 | 11 |
| 164 | O 29 | 0.0025 0.0060 0.0189 | 1.06 | 4.054 | 11 |
| 165 | O 29 | 0.0151 0.0132 0.0000 | 3.80 | 19.890 | 11 |
| 166 | O 31 | 0.0130 −0.0152 −0.0001 | 1.65 | 8.571 | 11 |
| 167 | O 31 | 0.0025 0.0060 0.0189 | 5.98 | 29.031 | 11 |
| 168 | O 31 | 0.0151 0.0132 0.0000 | 1.43 | 9.232 | 11 |
| 169 | O 33 | 0.0130 −0.0152 −0.0001 | 2.29 | 13.299 | 11 |
| 170 | O 33 | 0.0025 0.0060 0.0189 | 3.73 | 17.470 | 11 |
| 171 | O 33 | 0.0151 0.0132 0.0000 | 6.15 | 28.885 | 11 |
| 172 | O 35 | 0.0130 −0.0152 −0.0001 | 1.62 | 8.832 | 11 |
| 173 | O 35 | 0.0025 0.0060 0.0189 | 1.71 | 7.302 | 11 |
| 174 | O 35 | 0.0151 0.0132 0.0000 | 6.58 | 33.280 | 11 |
| 175 | O 37 | 0.0130 −0.0152 −0.0001 | 2.80 | 14.111 | 11 |
| 176 | O 37 | 0.0025 0.0060 0.0189 | 1.67 | 9.526 | 11 |
| 177 | O 37 | 0.0151 0.0132 0.0000 | 3.61 | 17.198 | 11 |
| 178 | O 39 | 0.0130 −0.0152 −0.0001 | 3.05 | 11.962 | 11 |
| 179 | O 39 | 0.0025 0.0060 0.0189 | 2.89 | 15.754 | 11 |
| 180 | O 39 | 0.0151 0.0132 0.0000 | 2.85 | 12.241 | 11 |
| 181 | O 41 | 0.0130 −0.0152 −0.0001 | 4.29 | 20.580 | 11 |
| 182 | O 41 | 0.0025 0.0060 0.0189 | 2.09 | 9.994 | 11 |
| 183 | O 41 | 0.0151 0.0132 0.0000 | 3.67 | 18.828 | 11 |
| 184 | O 43 | 0.0130 −0.0152 −0.0001 | 2.59 | 12.186 | 11 |
| 185 | O 43 | 0.0025 0.0060 0.0189 | 2.64 | 14.628 | 11 |
| 186 | O 43 | 0.0151 0.0132 0.0000 | 2.35 | 12.373 | 11 |
| 187 | O 45 | 0.0130 −0.0152 −0.0001 | 2.52 | 12.520 | 11 |
| 188 | O 45 | 0.0025 0.0060 0.0189 | 3.31 | 16.911 | 11 |
| 189 | O 45 | 0.0151 0.0132 0.0000 | 5.83 | 30.895 | 11 |
| 190 | O 47 | 0.0130 −0.0152 −0.0001 | 4.61 | 23.418 | 11 |
| 191 | O 47 | 0.0025 0.0060 0.0189 | 4.88 | 24.406 | 11 |
| 192 | O 47 | 0.0151 0.0132 0.0000 | 0.88 | 4.564 | 11 |
| 193 | O 49 | 0.0130 −0.0152 −0.0001 | 1.74 | 11.517 | 11 |
| 194 | O 49 | 0.0025 0.0060 0.0189 | 2.47 | 12.352 | 11 |
| 195 | O 49 | 0.0151 0.0132 0.0000 | 5.46 | 28.983 | 11 |
| 196 | O 51 | 0.0130 −0.0152 −0.0001 | 3.72 | 16.004 | 11 |
| 197 | O 51 | 0.0025 0.0060 0.0189 | 3.46 | 18.837 | 11 |
| 198 | O 51 | 0.0151 0.0132 0.0000 | 1.40 | 7.190 | 11 |
| 199 | O 53 | 0.0130 −0.0152 −0.0001 | 1.37 | 9.995 | 11 |
| 200 | O 53 | 0.0025 0.0060 0.0189 | 5.12 | 25.440 | 11 |
| 201 | O 53 | 0.0151 0.0132 0.0000 | 2.41 | 10.588 | 11 |
| 202 | O 55 | 0.0130 −0.0152 −0.0001 | 3.75 | 19.673 | 11 |
| 203 | O 55 | 0.0025 0.0060 0.0189 | 1.81 | 8.375 | 11 |
| 204 | O 55 | 0.0151 0.0132 0.0000 | 3.93 | 20.900 | 11 |
| 205 | Sr 57 | 0.0130 −0.0152 −0.0001 | 1.37 | 6.280 | 11 |
| 206 | Sr 57 | 0.0025 0.0060 0.0189 | 2.17 | 11.592 | 11 |
| 207 | Sr 57 | 0.0151 0.0132 0.0000 | 1.50 | 8.724 | 11 |
| 208 | Sr 59 | 0.0130 −0.0152 −0.0001 | 1.07 | 5.366 | 11 |
| 209 | Sr 59 | 0.0025 0.0060 0.0189 | 1.14 | 5.313 | 11 |
| 210 | Sr 59 | 0.0151 0.0132 0.0000 | 1.19 | 5.826 | 11 |
| 211 | Sr 61 | 0.0130 −0.0152 −0.0001 | 1.81 | 7.802 | 11 |
| 212 | Sr 61 | 0.0025 0.0060 0.0189 | 1.56 | 7.981 | 11 |
| 213 | Sr 61 | 0.0151 0.0132 0.0000 | 1.32 | 7.233 | 11 |
| 214 | Mo 63 | 0.0130 −0.0152 −0.0001 | 9.16 | 39.987 | 11 |
| 215 | Mo 63 | 0.0025 0.0060 0.0189 | 9.83 | 50.760 | 11 |
| 216 | Mo 63 | 0.0151 0.0132 0.0000 | 9.67 | 47.059 | 11 |
| 217 | Mo 65 | 0.0130 −0.0152 −0.0001 | 8.77 | 44.708 | 11 |
| 218 | Mo 65 | 0.0025 0.0060 0.0189 | 12.15 | 59.131 | 11 |
| 219 | Mo 65 | 0.0151 0.0132 0.0000 | 8.63 | 43.789 | 11 |
| 220 | Mo 67 | 0.0130 −0.0152 −0.0001 | 10.01 | 52.426 | 11 |
| 221 | Mo 67 | 0.0025 0.0060 0.0189 | 8.64 | 40.643 | 11 |
| 222 | Mo 67 | 0.0151 0.0132 0.0000 | 7.67 | 42.227 | 11 |
| 223 | Mo 69 | 0.0130 −0.0152 −0.0001 | 11.14 | 57.832 | 11 |
| 224 | Mo 69 | 0.0025 0.0060 0.0189 | 7.33 | 40.740 | 11 |
| 225 | Mo 69 | 0.0151 0.0132 0.0000 | 12.58 | 62.370 | 11 |
| 226 | Mo 71 | 0.0130 −0.0152 −0.0001 | 11.58 | 54.754 | 11 |
| 227 | Mo 71 | 0.0025 0.0060 0.0189 | 8.42 | 44.232 | 11 |
| 228 | Mo 71 | 0.0151 0.0132 0.0000 | 12.65 | 59.236 | 11 |
| 229 | Mo 73 | 0.0130 −0.0152 −0.0001 | 8.03 | 37.311 | 11 |
| 230 | Mo 73 | 0.0025 0.0060 0.0189 | 9.21 | 41.948 | 11 |
| 231 | Mo 73 | 0.0151 0.0132 0.0000 | 9.34 | 44.404 | 11 |
| 232 | Mo 75 | 0.0130 −0.0152 −0.0001 | 8.90 | 43.652 | 11 |
| 233 | Mo 75 | 0.0025 0.0060 0.0189 | 9.08 | 46.374 | 11 |
| 234 | Mo 75 | 0.0151 0.0132 0.0000 | 9.56 | 48.529 | 11 |
| 235 | Sn 77 | 0.0130 −0.0152 −0.0001 | 3.52 | 18.698 | 11 |
| 236 | Sn 77 | 0.0025 0.0060 0.0189 | 3.96 | 20.951 | 11 |
| 237 | Sn 77 | 0.0151 0.0132 0.0000 | 4.90 | 24.192 | 11 |
| 238 | Sn 79 | 0.0130 −0.0152 −0.0001 | 2.99 | 17.271 | 11 |
| 239 | Sn 79 | 0.0025 0.0060 0.0189 | 6.33 | 29.559 | 11 |
| 240 | Sn 79 | 0.0151 0.0132 0.0000 | 3.93 | 21.192 | 11 |

## The run that the report quotes

```
DAV:   5    -0.109748008554E+04    0.47791E-02   -0.61746E-02  1576   0.149E+00    0.528E-01
DAV:   6    -0.109748002315E+04    0.62386E-04   -0.11816E-02  1520   0.562E-01    0.321E-01
DAV:   7    -0.109748000250E+04    0.20656E-04   -0.31439E-03  1552   0.342E-01    0.169E-01
DAV:   8    -0.109747999665E+04    0.58515E-05   -0.94565E-04  1560   0.167E-01    0.502E-02
DAV:   9    -0.109748000087E+04   -0.42216E-05   -0.23095E-04  1552   0.718E-02    0.262E-02
DAV:  10    -0.109748000210E+04   -0.12356E-05   -0.50473E-05  1208   0.310E-02    0.169E-02
DAV:  11    -0.109748000086E+04    0.12444E-05   -0.10618E-05   784   0.191E-02
   1 F= -.10974800E+04 E0= -.10974800E+04  d E =-.514894E-55
```

```
  FREE ENERGIE OF THE ION-ELECTRON SYSTEM (eV)
  ---------------------------------------------------
  free  energy   TOTEN  =     -1097.48000086 eV

  energy  without entropy=    -1097.48000086  energy(sigma->0) =    -1097.48000086
 POSITION                                       TOTAL-FORCE (eV/Angst)
 -----------------------------------------------------------------------------------
    -10.80636      1.51364     -1.70959        -0.021173     -0.021295      0.008828
     -3.41222      1.50736     -1.72412         0.021471     -0.005884      0.010546
     -3.68365     -3.05436     -2.80919        -0.010864     -0.005124     -0.005954
    -11.07779     -3.04808     -2.79466        -0.007337      0.001055     -0.003895
     -9.54451      1.70487     -4.23850         0.007131     -0.031462     -0.005076
    -10.61239     -5.69122     -4.25753         0.017413     -0.011318      0.001683
     -8.16536      2.96578     -1.27870        -0.013397      0.021447     -0.010162
     -9.23324     -4.43031     -1.29774        -0.009451      0.008685     -0.010585
    -11.95474      0.38201     -4.03107        -0.052623      0.006056      0.050784
     -4.56060      0.37573     -4.04561        -0.009611     -0.010426     -0.001154
    -13.08014     -0.67202     -6.13061        -0.128713      0.152263      0.238908
     -5.68599     -0.67830     -6.14515        -0.020528      0.020373      0.013067
     -8.54031     -3.54093     -8.75801         0.007520     -0.010071     -0.005533
     -7.47244      3.85516     -8.73897         0.005840     -0.010363     -0.010631
     -7.67466     -5.57033     -5.47985         0.005634     -0.015799      0.075779
     -6.60678      1.82576     -5.46081         0.000329     -0.022584     -0.001564
    -12.38256     -0.16493     -8.58264         0.001652     -0.010677     -0.013554
     -4.98842     -0.17122     -8.59717        -0.008376     -0.011940      0.005656
     -2.89285     -2.18293     -0.09543        -0.028015      0.008421      0.001523
    -10.28699     -2.17665     -0.08089        -0.030460      0.006775     -0.003422
     -5.11736     -4.03371     -5.43410         0.028803     -0.016284     -0.011198
    -12.51151     -4.02742     -5.41956         0.030282     -0.017553     -0.013294
     -6.42885     -4.60076     -3.15767        -0.001007     -0.025356      0.014772
     -5.36098      2.79533     -3.13864         0.000828      0.000168     -0.000798
    -10.71958      0.68269     -6.52827         0.023995      0.027855      0.044735
     -3.32544      0.67641     -6.54280        -0.000463      0.017955      0.023431
     -4.71018     -2.73354     -7.77465        -0.014679     -0.002369      0.014326
    -12.10432     -2.72726     -7.76012        -0.007089     -0.018863      0.003573
     -4.96221     -0.76351     -1.43435         0.012296     -0.003261     -0.014355
    -12.35635     -0.75723     -1.41982        -0.001140      0.009416     -0.028349
     -7.88130     -6.91093     -3.08935        -0.048327      0.092461      0.417800
     -6.81342      0.48516     -3.07031         0.014604      0.010554     -0.009196
     -6.36734     -1.99517     -3.95565        -0.000412     -0.027943     -0.004328
    -13.76148     -1.98889     -3.94112        -0.003172     -0.017959      0.025977
     -6.90240      5.34465     -1.62516         0.022178      0.011191     -0.016375
     -7.97028     -2.05144     -1.64419         0.009256      0.000093     -0.017588
     -7.68308      3.97744     -3.88136        -0.008198     -0.008120      0.017922
     -8.75096     -3.41865     -3.90039        -0.002036     -0.007278      0.019636
     -8.99228      3.07509     -6.55924        -0.038485      0.012148      0.015786
    -10.06015     -4.32099     -6.57827        -0.035689      0.014244      0.017734
     -9.88206     -1.24868     -8.28308         0.026700      0.008566     -0.014049
     -2.48792     -1.25497     -8.29761        -0.008247      0.006822     -0.014849
    -10.65305     -1.63332     -5.52943         0.018709      0.019465      0.034945
     -3.25891     -1.63960     -5.54396        -0.008185      0.005402      0.010931
     -8.83483     -6.21661     -8.07634         0.010729      0.030485     -0.007062
     -7.76696      1.17947     -8.05730         0.009509      0.008780     -0.001826
     -7.04703     -5.68143     -0.83071         0.004936     -0.015266     -0.032582
     -5.97916      1.71465     -0.81168         0.002587      0.000461     -0.000041
     -8.24735     -0.36082     -5.38990         0.014826     -0.011663      0.005701
     -9.31522     -7.75691     -5.40894         0.223175      0.075220      0.142399
     -9.72676     -0.78543     -3.12814        -0.021396      0.023574      0.012314
     -2.33262     -0.79171     -3.14267        -0.014590      0.018358      0.032066
     -7.57199     -3.22837     -6.24069         0.016930     -0.028708      0.022772
     -6.50411      4.16771     -6.22165         0.006934     -0.047695      0.010365
     -6.47216     -5.01553     -7.90685         0.019997      0.003835     -0.008367
     -5.40429      2.38056     -7.88781         0.014427     -0.001459     -0.012552
     -8.55203     -8.68443     -7.77552         0.040171      0.048366      0.087982
     -7.48415     -1.28835     -7.75648         0.001403      0.011187      0.001528
     -5.69913     -3.11466     -1.17221         0.000801      0.003543      0.006336
     -4.63126      4.28142     -1.15318        -0.003022     -0.012767     -0.000791
     -8.53799      0.55503     -1.31005         0.005728      0.013184      0.008003
     -1.14385      0.54875     -1.32459        -0.037151      0.015446      0.032842
     -6.95149     -3.53554     -4.48994        -0.060617      0.052602     -0.025036
     -5.88362      3.86054     -4.47090        -0.046879      0.047289     -0.007636
     -7.69308     -7.24565     -4.85308        -0.067804     -0.387122     -1.137707
     -6.62769      0.14443     -4.85296         0.025977      0.004067     -0.022136
    -11.40511     -1.06638     -7.46654        -0.074740      0.024860      0.019056
     -4.01097     -1.07267     -7.48107         0.058803      0.011391     -0.030439
     -8.49057      4.58798     -1.62866        -0.006736     -0.020868      0.045973
     -9.55844     -2.80811     -1.64770         0.001397     -0.011721      0.052209
    -12.40306      0.86865     -1.99423         0.087397      0.056396      0.117342
     -5.00891      0.86237     -2.00877        -0.056799     -0.005629      0.025335
    -10.21975      0.08488     -4.56502         0.019626     -0.022518     -0.098431
     -2.82561      0.07860     -4.57956         0.027511     -0.011954     -0.074329
     -8.23936     -4.68350     -7.48975        -0.004822     -0.023973      0.005074
     -7.17149      2.71258     -7.47072         0.007052      0.019511      0.016113
     -4.56236     -4.78637     -7.32957         0.000405     -0.014929      0.013442
    -11.95650     -4.78009     -7.31503         0.007465      0.000646      0.020403
     -3.23520     -3.57897     -4.72730         0.032240      0.006077     -0.033034
    -10.62935     -3.57269     -4.71277         0.017571     -0.008489     -0.037718
 -----------------------------------------------------------------------------------
    total drift:                               -0.004995     -0.005034      0.001142
```

## Frequencies at the wave vectors that the supercell holds, in THz

(0.500, 0.500, 0.000): 1.97 2.10 2.20 2.32 2.50 2.70 2.83 2.97 3.06 3.27 3.30 3.37 3.50 3.60 3.81 3.95 3.99 4.06 4.19 4.25 4.27 4.49 4.54 4.67 4.78 4.93 4.97 5.08 5.26 5.32 5.43 5.44 5.56 5.85 5.88 6.00 6.21 6.38 6.50 6.62 6.79 6.96 7.07 7.13 7.25 7.35 7.49 7.59 7.81 7.88 8.10 8.24 8.32 8.51 8.58 8.83 8.90 9.09 9.25 9.50 9.52 9.84 9.86 9.99 10.10 10.37 10.60 10.72 10.78 11.02 11.13 11.19 11.30 11.36 11.47 11.79 12.09 12.24 12.31 12.37 12.69 12.77 13.08 13.17 13.59 13.79 14.42 14.53 14.71 14.96 15.06 15.42 15.90 16.21 17.75 18.62 18.79 19.61 21.14 21.24 21.64 21.97 22.67 23.16 23.65 24.67 24.81 25.40 25.55 25.82 25.96 26.52 26.86 27.52 27.73 27.99 28.44 28.63 29.08 30.60

Further known sources of error: the phonons' missing dipole–dipole term.
